# More states and competing phases in DFT: K2AgPb3AuO6

DFT here is VASP in r²SCAN+rVV10.

PbO, as DFT relaxed it:
P4/nmm (origin choice 1); a 3.985, b 3.985, c 5.025, α 90.0, β 90.0, γ 90.0
Pb 2c 0.500 0.000 0.236
O 2a 0.500 0.500 0.000
Pb has 4 O at 2.32 Å.

The relaxation of PbO on the coarser k-mesh, printed by the script:
step   energy/eV  volume/Å³  force/(eV/Å)  pressure/GPa  cycles
   1  -127.69711     84.921        0.1228        -0.824       8
   2   -127.7068     83.228        0.1306        -0.402      10
   3  -127.71627     79.609        0.0481         0.247      10
   4  -127.71657     79.813        0.0018         0.007      11

VASP's OSZICAR for PbO, on the final 6×6×5 k-mesh:
       N       E                     dE             d eps       ncg     rms          rms(c)
DAV:   1    -0.127782765850E+03   -0.12778E+03   -0.16720E+00  4128   0.115E+01    0.154E+00
DAV:   2    -0.127721828170E+03    0.60938E-01   -0.56727E-01  5248   0.476E+00    0.696E-01
DAV:   3    -0.127719608902E+03    0.22193E-02   -0.31322E-02  4032   0.145E+00    0.335E-01
DAV:   4    -0.127719691566E+03   -0.82664E-04   -0.67646E-03  4784   0.773E-01    0.940E-02
DAV:   5    -0.127719535571E+03    0.15599E-03   -0.10456E-03  4816   0.357E-01    0.335E-02
DAV:   6    -0.127719552179E+03   -0.16608E-04   -0.11076E-04  4112   0.795E-02    0.119E-02
DAV:   7    -0.127719550937E+03    0.12423E-05   -0.59169E-06  4224   0.252E-02    0.138E-03
DAV:   8    -0.127719551581E+03   -0.64452E-06   -0.41376E-07  2656   0.421E-03
   1 F= -.12771955E+03 E0= -.12771955E+03  d E =-.124614E-24

Ag3Au5, as DFT relaxed it:
Cmmm; a 8.351, b 8.453, c 3.896, α 90.0, β 90.0, γ 90.0
Ag 2b 0.500 0.000 0.000
Ag 4h 0.749 0.000 0.500
Au 2a 0.000 0.000 0.000
Au 4e 0.250 0.250 0.000
Au 4j 0.500 0.249 0.500
Ag has 12 neighbours at 2.85–2.98 Å; Au has 12 neighbours at 2.86–2.98 Å.

The relaxation of Ag3Au5 on the coarser k-mesh, printed by the script:
step   energy/eV  volume/Å³  force/(eV/Å)  pressure/GPa  cycles
   1  -303.79693    141.161         0.004        -3.522       9
   2  -303.86089    139.281        0.0081        -1.826      11
   3  -303.89577     138.27        0.0155        -0.806      11
   4  -303.89634    137.489        0.0148         0.032      11
   5  -303.89777    137.505        0.0043          0.05      11

VASP's OSZICAR for Ag3Au5, on the final 9×6×6 k-mesh:
       N       E                     dE             d eps       ncg     rms          rms(c)
DAV:   1    -0.304008636195E+03   -0.30401E+03   -0.36589E+00 19084   0.225E+01    0.939E+00
DAV:   2    -0.303937904917E+03    0.70731E-01   -0.29669E-01 22995   0.736E+00    0.576E+00
DAV:   3    -0.303937445686E+03    0.45923E-03   -0.94937E-02 22299   0.280E+00    0.128E+00
DAV:   4    -0.303934830065E+03    0.26156E-02   -0.23278E-02 17652   0.257E+00    0.259E-01
DAV:   5    -0.303934798207E+03    0.31859E-04   -0.28038E-03 16378   0.118E+00    0.939E-02
DAV:   6    -0.303934859396E+03   -0.61190E-04   -0.49851E-04 22044   0.270E-01    0.801E-02
DAV:   7    -0.303934880235E+03   -0.20839E-04   -0.39105E-05 18114   0.103E-01    0.879E-03
DAV:   8    -0.303934884316E+03   -0.40814E-05   -0.91419E-06 10140   0.447E-02    0.459E-03
DAV:   9    -0.303934884875E+03   -0.55867E-06   -0.18534E-06  7523   0.206E-02
   1 F= -.30393488E+03 E0= -.30392679E+03  d E =-.161873E-01

Ag2Au3, as DFT relaxed it:
P4/m; a 6.411, b 6.411, c 4.167, α 90.0, β 90.0, γ 90.0
Ag 4k 0.300 0.100 0.500
Au 1a 0.000 0.000 0.000
Au 4j 0.601 0.199 0.000
Au 1d 0.500 0.500 0.500
Ag has 12 neighbours at 2.86–2.91 Å; Au has 12 neighbours at 2.86–2.91 Å.

The relaxation of Ag2Au3 on the coarser k-mesh, printed by the script:
step   energy/eV  volume/Å³  force/(eV/Å)  pressure/GPa  cycles
   1  -372.23024     176.27        0.0384        -3.823      10
   2  -372.29302    170.649        0.0112         0.481      14
   3  -372.29425     171.26        0.0019         -0.02      13

VASP's OSZICAR for Ag2Au3, on the final 8×5×5 k-mesh:
       N       E                     dE             d eps       ncg     rms          rms(c)
DAV:   1    -0.372433289230E+03   -0.37243E+03   -0.38116E+00 11476   0.153E+01    0.793E+00
DAV:   2    -0.372342668712E+03    0.90621E-01   -0.37857E-01 15008   0.729E+00    0.632E+00
DAV:   3    -0.372347090745E+03   -0.44220E-02   -0.13082E-01 15012   0.292E+00    0.124E+00
DAV:   4    -0.372342807695E+03    0.42830E-02   -0.23536E-02 12856   0.205E+00    0.143E-01
DAV:   5    -0.372342946819E+03   -0.13912E-03   -0.18165E-03 13516   0.574E-01    0.530E-02
DAV:   6    -0.372343021070E+03   -0.74252E-04   -0.21041E-04 14144   0.136E-01    0.252E-02
DAV:   7    -0.372343042683E+03   -0.21613E-04   -0.10244E-05  7144   0.409E-02    0.111E-02
DAV:   8    -0.372343045410E+03   -0.27270E-05   -0.35481E-06  4896   0.307E-02
   1 F= -.37234305E+03 E0= -.37233688E+03  d E =-.123364E-01

Ag3Au7, as DFT relaxed it:
C2/m; a 14.911, b 3.910, c 6.026, α 90.0, β 101.8, γ 90.0
Ag 2a 0.000 0.000 0.000
Ag 4i 0.200 0.000 0.600
Au 2c 0.000 0.000 0.500
Au 4i 0.199 0.000 0.100
Au 4i 0.399 0.000 0.700
Au 4i 0.400 0.000 0.201
Ag has 12 neighbours at 2.86–3.02 Å; Au has 12 neighbours at 2.86–3.02 Å.

The relaxation of Ag3Au7 on the coarser k-mesh, printed by the script:
step   energy/eV  volume/Å³  force/(eV/Å)  pressure/GPa  cycles
   1  -402.77266    176.439        0.0544        -3.767       9
   2  -402.84198    172.346        0.0112        -0.467      13
   3  -402.84872     171.25        0.0197         0.581      11
   4  -402.85012    171.865        0.0027         0.061      12
   5  -402.85082    171.925        0.0025        -0.078      13

VASP's OSZICAR for Ag3Au7, on the final 9×6×5 k-mesh:
       N       E                     dE             d eps       ncg     rms          rms(c)
DAV:   1    -0.402949945093E+03   -0.40295E+03   -0.39575E+00 44072   0.161E+01    0.902E+00
DAV:   2    -0.402863189297E+03    0.86756E-01   -0.37149E-01 57168   0.691E+00    0.682E+00
DAV:   3    -0.402869571150E+03   -0.63819E-02   -0.14379E-01 57402   0.296E+00    0.576E-01
DAV:   4    -0.402862534306E+03    0.70368E-02   -0.32184E-02 51168   0.227E+00    0.150E-01
DAV:   5    -0.402862805922E+03   -0.27162E-03   -0.23668E-03 49206   0.646E-01    0.582E-02
DAV:   6    -0.402862878359E+03   -0.72437E-04   -0.25844E-04 56432   0.161E-01    0.267E-02
DAV:   7    -0.402862897828E+03   -0.19469E-04   -0.98396E-06 24974   0.607E-02    0.181E-02
DAV:   8    -0.402862904234E+03   -0.64064E-05   -0.10325E-05 25696   0.313E-02    0.729E-03
DAV:   9    -0.402862904432E+03   -0.19722E-06   -0.24559E-06 18572   0.235E-02
   1 F= -.40286290E+03 E0= -.40285654E+03  d E =-.127267E-01

AgAu3, as DFT relaxed it:
Pm-3m; a 4.096, b 4.096, c 4.096, α 90.0, β 90.0, γ 90.0
Ag 1b 0.500 0.500 0.500
Au 3d 0.500 0.000 0.000
Ag has 12 neighbours at 2.90 Å; Au has 12 neighbours at 2.90 Å.

The relaxation of AgAu3 on the coarser k-mesh, printed by the script:
step   energy/eV  volume/Å³  force/(eV/Å)  pressure/GPa  cycles
   1  -167.15879     70.745             0        -3.004       9
   2  -167.17318     69.035             0         0.418      10
   3  -167.17316     69.239             0        -0.022      12
   4   -167.2766     69.239             0        -1.047       9
   5  -167.27827     68.722             0         0.089      11

VASP's OSZICAR for AgAu3, on the final 8×8×8 k-mesh:
       N       E                     dE             d eps       ncg     rms          rms(c)
DAV:   1    -0.167386850315E+03   -0.16739E+03   -0.17818E+00  7376   0.155E+01    0.565E+00
DAV:   2    -0.167282608339E+03    0.10424E+00   -0.45861E-01  8544   0.129E+01    0.521E+00
DAV:   3    -0.167281377993E+03    0.12303E-02   -0.44641E-02  6432   0.260E+00    0.326E+00
DAV:   4    -0.167281196020E+03    0.18197E-03   -0.68193E-03  7600   0.850E-01    0.120E-01
DAV:   5    -0.167281122016E+03    0.74005E-04   -0.65999E-04  7680   0.525E-01    0.584E-02
DAV:   6    -0.167281142212E+03   -0.20196E-04   -0.66282E-05  7968   0.996E-02    0.157E-02
DAV:   7    -0.167281150063E+03   -0.78516E-05   -0.68572E-06  5792   0.330E-02    0.333E-03
DAV:   8    -0.167281151163E+03   -0.10997E-05   -0.29599E-07  3840   0.970E-03
   1 F= -.16728115E+03 E0= -.16727827E+03  d E =-.577188E-02

Ag3Au4, as DFT relaxed it:
Immm; a 2.877, b 4.168, c 20.004, α 90.0, β 90.0, γ 90.0
Ag 4j 0.000 0.500 0.857
Ag 2d 0.000 0.500 0.000
Au 4j 0.000 0.500 0.714
Au 4j 0.500 0.000 0.929
Ag has 12 neighbours at 2.86–2.91 Å; Au has 12 neighbours at 2.85–2.92 Å.

The relaxation of Ag3Au4 on the coarser k-mesh, printed by the script:
step   energy/eV  volume/Å³  force/(eV/Å)  pressure/GPa  cycles
   1  -254.45891    123.482         0.025        -3.906       9
   2  -254.50664    119.831        0.0193         0.193      14
   3  -254.50913    119.507        0.0098         0.394      11
   4  -254.51253    119.965        0.0017          0.06      11

VASP's OSZICAR for Ag3Au4, on the final 12×8×4 k-mesh:
       N       E                     dE             d eps       ncg     rms          rms(c)
DAV:   1    -0.254585987998E+03   -0.25459E+03   -0.33884E+00 38584   0.246E+01    0.875E+00
DAV:   2    -0.254492455907E+03    0.93532E-01   -0.33977E-01 44608   0.102E+01    0.518E+00
DAV:   3    -0.254492363766E+03    0.92141E-04   -0.10289E-01 44424   0.394E+00    0.147E+00
DAV:   4    -0.254490010449E+03    0.23533E-02   -0.13882E-02 37760   0.246E+00    0.399E-01
DAV:   5    -0.254490045767E+03   -0.35318E-04   -0.29980E-03 41016   0.655E-01    0.136E-01
DAV:   6    -0.254490117903E+03   -0.72137E-04   -0.31038E-04 37592   0.294E-01    0.762E-02
DAV:   7    -0.254490138422E+03   -0.20519E-04   -0.75086E-05 42544   0.163E-01    0.267E-02
DAV:   8    -0.254490143908E+03   -0.54861E-05   -0.46463E-06 16432   0.393E-02    0.680E-03
DAV:   9    -0.254490144539E+03   -0.63090E-06   -0.21766E-06 14832   0.200E-02
   1 F= -.25449014E+03 E0= -.25448410E+03  d E =-.120817E-01

AgAu2, as DFT relaxed it:
Immm; a 2.909, b 4.086, c 8.662, α 90.0, β 90.0, γ 90.0
Ag 2a 0.000 0.000 0.000
Au 4i 0.000 0.000 0.666
Ag has 12 neighbours at 2.89–2.91 Å; Au has 12 neighbours at 2.88–2.91 Å.

The relaxation of AgAu2 on the coarser k-mesh, printed by the script:
step   energy/eV  volume/Å³  force/(eV/Å)  pressure/GPa  cycles
   1  -117.77784     53.103        0.0496        -4.185       8
   2  -117.80239     51.274        0.0103         0.504      12
   3  -117.80259     51.445        0.0009        -0.047      11
   4  -117.80284     51.473        0.0024        -0.121      11

VASP's OSZICAR for AgAu2, on the final 12×9×8 k-mesh:
       N       E                     dE             d eps       ncg     rms          rms(c)
DAV:   1    -0.117840122998E+03   -0.11784E+03   -0.12484E+00 50972   0.131E+01    0.517E+00
DAV:   2    -0.117806202994E+03    0.33920E-01   -0.11699E-01 60108   0.749E+00    0.396E+00
DAV:   3    -0.117806309951E+03   -0.10696E-03   -0.25790E-02 58948   0.187E+00    0.118E+00
DAV:   4    -0.117805856538E+03    0.45341E-03   -0.21228E-03 46762   0.106E+00    0.101E-01
DAV:   5    -0.117805894201E+03   -0.37663E-04   -0.26002E-04 60250   0.239E-01    0.299E-02
DAV:   6    -0.117805913438E+03   -0.19237E-04   -0.22556E-05 53364   0.891E-02    0.145E-02
DAV:   7    -0.117805914388E+03   -0.95015E-06   -0.12946E-06 26396   0.255E-02    0.208E-03
DAV:   8    -0.117805914932E+03   -0.54418E-06   -0.93274E-07 25404   0.117E-02
   1 F= -.11780591E+03 E0= -.11780412E+03  d E =-.358675E-02

Ag3Au8, as DFT relaxed it:
C2/m; a 9.125, b 4.128, c 10.464, α 90.0, β 106.4, γ 90.0
Ag 2a 0.000 0.000 0.000
Ag 4i 0.909 0.000 0.364
Au 4i 0.727 0.000 0.091
Au 4i 0.045 0.500 0.817
Au 4i 0.318 0.500 0.728
Au 4i 0.136 0.500 0.455
Ag has 12 neighbours at 2.86–2.92 Å; Au has 12 neighbours at 2.86–2.92 Å.

The relaxation of Ag3Au8 on the coarser k-mesh, printed by the script:
step   energy/eV  volume/Å³  force/(eV/Å)  pressure/GPa  cycles
   1  -452.34793    194.888        0.0774        -4.349      10
   2  -452.43727    190.402         0.025        -1.105      13
   3  -452.43824    188.027        0.0217         0.648      12
   4  -452.44721    188.761        0.0046          0.08      14
   5  -452.44718    189.115        0.0053        -0.057      11
   6  -452.44789    188.976        0.0025        -0.062      13
   7  -452.44783     188.84        0.0032         0.279      12
   8   -452.4479    188.981        0.0027         0.077      13
   9  -452.44791    188.991        0.0005         0.137      14
  10  -452.44741    189.278        0.0139        -0.302      14
  11  -452.44788    189.054        0.0017        -0.057      12

VASP's OSZICAR for Ag3Au8, on the final 9×8×4 k-mesh:
       N       E                     dE             d eps       ncg     rms          rms(c)
DAV:   1    -0.452448350777E+03   -0.45245E+03   -0.42803E+00 53624   0.161E+01    0.985E+00
DAV:   2    -0.452354752419E+03    0.93598E-01   -0.38228E-01 66136   0.648E+00    0.726E+00
DAV:   3    -0.452364966586E+03   -0.10214E-01   -0.17757E-01 67184   0.325E+00    0.783E-01
DAV:   4    -0.452353621842E+03    0.11345E-01   -0.47025E-02 60223   0.294E+00    0.214E-01
DAV:   5    -0.452354131961E+03   -0.51012E-03   -0.41591E-03 67792   0.709E-01    0.726E-02
DAV:   6    -0.452354200776E+03   -0.68815E-04   -0.18571E-04 70606   0.178E-01    0.311E-02
DAV:   7    -0.452354226723E+03   -0.25947E-04   -0.37629E-05 40120   0.100E-01    0.155E-02
DAV:   8    -0.452354235334E+03   -0.86104E-05   -0.51908E-06 22980   0.268E-02    0.748E-03
DAV:   9    -0.452354235049E+03    0.28480E-06   -0.25406E-06 21752   0.218E-02
   1 F= -.45235424E+03 E0= -.45234689E+03  d E =-.146821E-01
